# A pull to the peak of the stress for F2-1: Y2Si3Se3F30

Its self-consistent runs. A gap that is reported also takes in k-points off these meshes
| Program | Functional | Cutoff (eV) | Cell | Å³/atom | k-points | Energy (eV) | Band edges on its mesh (eV) | Pressure (GPa) | Largest force (eV/Å) |
| --- | --- | --- | --- | --- | --- | --- | --- | --- | --- |
| Our DFT code | r2scan+rvv10 | 500 | Y2Si3Se3F30 | 14.206 | 18 | −50371.32173 | 0.4390 5.9667 | −0.300 | 0.0011 |
| Our DFT code | r2scan+rvv10 | 500 | Y2Si3Se3F30 | 14.348 | 18 | −50371.31365 | 0.3361 5.8787 | −0.482 | 0.0013 |
| Our DFT code | r2scan+rvv10 | 500 | Y2Si3Se3F30 | 14.348 | 18 | −50371.31686 | 0.3369 5.8722 | −0.423 | 0.0023 |
| Our DFT code | r2scan+rvv10 | 500 | Y2Si3Se3F30 | 14.205 | 18 | −50371.32106 | 0.4395 5.9750 | −0.286 | 0.0016 |
| Our DFT code | r2scan+rvv10 | 500 | Y2Si3Se3F30 | 14.205 | 18 | −50371.31875 | 0.4507 5.9689 | −0.294 | 0.0019 |
| Our DFT code | r2scan+rvv10 | 500 | Y2Si3Se3F30 | 14.205 | 18 | −50371.31819 | 0.4206 5.9599 | −0.240 | 0.0012 |
| Our DFT code | r2scan+rvv10 | 500 | Y2Si3Se3F30 | 14.170 | 18 | −50371.32247 | 0.4587 5.9915 | −0.247 | 0.0019 |
| Our DFT code | r2scan+rvv10 | 500 | Y2Si3Se3F30 | 14.173 | 18 | −50371.32248 | 0.4572 5.9890 | −0.251 | 0.0019 |
| Our DFT code | r2scan+rvv10 | 500 | Y2Si3Se3F30 | 14.246 | 18 | −50371.15523 | 0.3919 5.8818 | −0.696 | 0.0007 |
| Our DFT code | r2scan+rvv10 | 500 | Y2Si3Se3F30 | 14.356 | 18 | −50371.15786 | 0.3183 5.8127 | −0.817 | 0.0021 |
| Our DFT code | r2scan+rvv10 | 500 | Y2Si3Se3F30 | 14.579 | 18 | −50370.75233 | 0.1331 5.6115 | −1.187 | 0.0025 |
| Our DFT code | r2scan+rvv10 | 500 | Y2Si3Se3F30 | 14.583 | 18 | −50370.75282 | 0.1318 5.6089 | −1.172 | 0.0021 |
| Our DFT code | r2scan+rvv10 | 500 | Y2Si3Se3F30 | 14.788 | 18 | −50370.37682 | −0.0061 5.4387 | −0.877 | 0.0069 |
| Our DFT code | r2scan+rvv10 | 500 | Y2Si3Se3F30 | 14.811 | 18 | −50370.48049 | −0.0736 5.4196 | −0.317 | 0.0068 |
| Our DFT code | r2scan+rvv10 | 500 | Y2Si3Se3F30 | 15.017 | 18 | −50370.51564 | −0.1902 5.2963 | −0.217 | 0.0100 |
| Our DFT code | r2scan+rvv10 | 500 | Y2Si3Se3F30 | 15.022 | 18 | −50370.51751 | −0.2011 5.2923 | −0.270 | 0.0060 |
| Our DFT code | r2scan+rvv10 | 500 | Y2Si3Se3F30 | 15.009 | 18 | −50370.51846 | −0.1968 5.2980 | −0.275 | 0.0055 |
| Our DFT code | r2scan+rvv10 | 500 | Y2Si3Se3F30 | 14.969 | 18 | −50370.51820 | −0.1849 5.3129 | −0.270 | 0.0099 |
| Our DFT code | r2scan+rvv10 | 500 | Y2Si3Se3F30 | 14.990 | 18 | −50370.51916 | −0.1870 5.3089 | −0.254 | 0.0051 |
| Our DFT code | r2scan+rvv10 | 500 | Y2Si3Se3F30 | 14.989 | 18 | −50370.51928 | −0.1870 5.3089 | −0.256 | 0.0066 |
| Our DFT code | r2scan+rvv10 | 500 | Y2Si3Se3F30 | 14.988 | 18 | −50370.51929 | −0.1866 5.3082 | −0.256 | 0.0104 |
| Our DFT code | r2scan+rvv10 | 500 | Y2Si3Se3F30 | 14.472 | 18 | −50370.97156 | 0.2214 5.7065 | −1.051 | 0.0014 |
| Our DFT code | r2scan+rvv10 | 500 | Y2Si3Se3F30 | 14.483 | 18 | −50370.97173 | 0.2169 5.7001 | −1.064 | 0.0015 |
| Our DFT code | r2scan+rvv10 | 500 | Y2Si3Se3F30 | 14.688 | 18 | −50370.54351 | 0.0675 5.5143 | −1.093 | 0.0091 |
| Our DFT code | r2scan+rvv10 | 500 | Y2Si3Se3F30 | 14.660 | 18 | −50370.58021 | 0.0632 5.5202 | −0.779 | 0.0064 |
| Our DFT code | r2scan+rvv10 | 500 | Y2Si3Se3F30 | 14.629 | 18 | −50370.58690 | 0.0615 5.5297 | −0.663 | 0.0067 |
| Our DFT code | r2scan+rvv10 | 500 | Y2Si3Se3F30 | 14.625 | 18 | −50370.58774 | 0.0631 5.5318 | −0.696 | 0.0065 |
| Our DFT code | r2scan+rvv10 | 500 | Y2Si3Se3F30 | 14.603 | 18 | −50370.58788 | 0.0771 5.5448 | −0.687 | 0.0086 |
| Our DFT code | r2scan+rvv10 | 500 | Y2Si3Se3F30 | 14.534 | 18 | −50370.86442 | 0.1716 5.6579 | −1.128 | 0.0094 |
| Our DFT code | r2scan+rvv10 | 500 | Y2Si3Se3F30 | 14.631 | 18 | −50370.64401 | 0.1027 5.5632 | −1.149 | 0.0090 |
| Our DFT code | r2scan+rvv10 | 500 | Y2Si3Se3F30 | 14.623 | 18 | −50370.65361 | 0.1025 5.5642 | −1.001 | 0.0079 |
| Our DFT code | r2scan+rvv10 | 500 | Y2Si3Se3F30 | 14.572 | 18 | −50370.65790 | 0.1209 5.5875 | −0.815 | 0.0088 |
| Our DFT code | r2scan+rvv10 | 500 | Y2Si3Se3F30 | 14.574 | 18 | −50370.65841 | 0.1232 5.5881 | −0.874 | 0.0056 |
